# Charges and bonding: LiSn2Pd2Cl9, polymorph S4

Calculated with VASP (r²SCAN+rVV10, r²SCAN and HSE06).

The nominal charges in LiSn2Pd2Cl9 are Li +1, Sn +2, Pd +2 and Cl -1.

Charges and bonding of LiSn2Pd2Cl9 in polymorph S4
Structure: S4 (P1), 42 atoms
Method: Bader basins of the density in r²SCAN with rVV10, by critic2

Bader charges (e) and basin volumes (Å³), as each element's mean (± is the change with lighter settings and to HSE06, and at least 0.01)
Li: +0.91 ± 0.01, nominal charge +1, volume 3.9
Sn: +1.68 ± 0.02, nominal charge +2, volume 17.2, sites from +1.62 to +1.75
Pd: +0.31 ± 0.01, nominal charge +2, volume 21.0, sites from +0.26 to +0.35
Cl: -0.54 ± 0.01, nominal charge -1, volume 32.2, sites from -0.65 to -0.39
Nominal charges are assumed with the formula, for every polymorph alike, and need not be this structure's oxidation states

Hirshfeld charges (e), as each element's mean
Li +0.09, Sn +0.34, Pd +0.27, Cl -0.15

Least density on the line between neighbours (e/Å³), as a mean, with their mean distance and the ELF there
Sn–Pd: 0.54 at 2.50 Å, ELF 0.46
Pd–Cl: 0.52 at 2.38 Å, ELF 0.22
Sn–Cl: 0.51 at 2.44 Å, ELF 0.35
Li–Cl: 0.09 at 2.52 Å, ELF 0.02

Range of the smooth density's electrostatic energy at the nuclei, among each element's sites (eV; not core levels: no exchange, correlation or one-centre terms)
Li 0.16, Sn 0.22, Pd 0.25, Cl 1.32

Wall time and hardware
Rough PBE steps, only to start the orbitals (for the charges), in VASP at 600 eV, 42 atoms of S4 (P1), 5 k-points, 236 bands: 554 s on 16 CPU cores (AMD EPYC)
r²SCAN+rVV10, self-consistent (for the charges), in VASP at 600 eV, 42 atoms of S4 (P1), 5 k-points, 236 bands: 601 s on 16 CPU cores (AMD EPYC)
r²SCAN+rVV10, ELF of converged orbitals (for the charges), in VASP at 600 eV, 42 atoms of S4 (P1), 5 k-points, 236 bands: 16 s on 16 CPU cores (AMD EPYC)
Rough PBE steps, only to start the orbitals (for the charges' error bars), in VASP at 500 eV, 42 atoms of S4 (P1), 4 k-points, 234 bands: 231 s on 16 CPU cores (AMD EPYC)
r²SCAN, self-consistent (for the charges' error bars), in VASP at 500 eV, 42 atoms of S4 (P1), 4 k-points, 234 bands: 295 s on 16 CPU cores (AMD EPYC)
HSE06, self-consistent from converged r²SCAN orbitals (for the charges' error bars), in VASP at 500 eV, 42 atoms of S4 (P1), 4 k-points, 208 bands: 3974 s on 16 CPU cores (AMD EPYC)
Bader basins in critic2, 42 atoms of S4 (P1), grid 108×120×480: 24.1 s with 16 CPU threads (AMD EPYC)
Hirshfeld charges in critic2, 42 atoms of S4 (P1), grid 108×120×480: 37.3 s with 16 CPU threads (AMD EPYC)
